# A search for the first reaction for F1-1: Ce2CuSi3S9F

Its self-consistent runs, the preliminary ones and those for corrections included. Energies and band edges depend on the program, functional, cutoff and k-points. VASP's pressures are less well converged than its energies
| Program | Functional | Cutoff (eV) | Cell | Å³/atom | k-points | Energy (eV) | Pressure (GPa) | Largest force (eV/Å) |
| --- | --- | --- | --- | --- | --- | --- | --- | --- |
| VASP | r2scan+rvv10 (spin) | 500 | Cu16Si4 | 11.700 | 4 | −205.63781 |  | 0.0251 |
| VASP | r2scan+rvv10 | 600 | Cu16Si4 | 11.543 | 6 | −205.21477 | 0.151 | 0.0025 |
| VASP | r2scan+rvv10 (spin) | 500 | Cu16Si4 | 11.543 | 11 | −205.45638 |  | 0.2121 |
| VASP | r2scan+rvv10 | 500 | Cu16Si4 | 11.543 | 11 | −205.45639 |  | 0.2121 |
| VASP | r2scan+rvv10 | 600 | Cu16Si4 | 11.543 | 22 | −205.35498 | −0.028 | 0.1921 |
| VASP | r2scan+rvv10 (spin) | 500 | Si4S8 | 24.853 | 9 | −106.35600 |  | 0.0833 |
| VASP | r2scan+rvv10 | 600 | Si4S8 | 22.899 | 6 | −106.43515 | 0.018 | 0.0068 |
| VASP | r2scan+rvv10 | 600 | Si4S8 | 22.821 | 7 | −106.44437 | 0.019 | 0.0027 |
| VASP | r2scan+rvv10 | 600 | Si4S8 | 22.821 | 28 | −106.44898 | 0.081 | 0.0061 |
| VASP | r2scan+rvv10 (spin) | 500 | Cu5Si2S7 | 17.419 | 11 | −132.75445 |  | 0.1112 |
| VASP | r2scan+rvv10 | 600 | Cu5Si2S7 | 17.182 | 12 | −132.78664 | 0.004 | 0.0155 |
| VASP | r2scan+rvv10 (spin) | 500 | Cu5Si2S7 | 17.182 | 35 | −132.77059 |  | 0.0468 |
| VASP | r2scan+rvv10 | 500 | Cu5Si2S7 | 17.182 | 35 | −132.77059 |  | 0.0463 |
| VASP | r2scan+rvv10 | 600 | Cu5Si2S7 | 17.182 | 58 | −132.75228 | 0.090 | 0.0596 |
| VASP | r2scan+rvv10 (spin) | 500 | Ce6Si2Cu2S14 | 22.105 | 6 | −375.72164 |  | 0.1084 |
| VASP | r2scan+rvv10 (spin) | 600 | Ce6Si2Cu2S14 | 21.690 | 6 | −375.81417 | −0.012 | 0.0063 |
| VASP | r2scan+rvv10 (spin) | 600 | Ce6Si2Cu2S14 | 21.690 | 16 | −375.81112 | 0.152 | 0.0043 |
| VASP | r2scan+rvv10 | 500 | Ce6Si2Cu2S14 | 21.690 | 9 | −372.20827 |  | 0.2024 |
| VASP | r2scan+rvv10 (spin) | 500 | Ce6Si2Cu2S14 | 21.690 | 9 | −375.77816 |  | 0.0119 |
| VASP | r2scan+rvv10 (spin) | 500 | Ce6Si2Cu2S14 | 21.690 | 9 | −375.77586 |  | 0.0332 |
| VASP | r2scan+rvv10 (spin) | 500 | Ce6Si2Cu2S14 | 21.690 | 15 | −375.77693 |  | 0.0307 |
| VASP | r2scan+rvv10 (spin) | 600 | Ce6Si2Cu2S14 | 21.690 | 9 | −375.80695 | 0.113 | 0.0061 |
| VASP | r2scan+rvv10 (spin) | 500 | Si2S4 | 27.699 | 11 | −53.10317 |  | 0.0246 |
| VASP | r2scan+rvv10 | 600 | Si2S4 | 24.279 | 8 | −53.18074 | 0.004 | 0.0025 |
| VASP | r2scan+rvv10 | 600 | Si2S4 | 24.246 | 8 | −53.18081 | 0.006 | 0.0011 |
| VASP | r2scan+rvv10 | 600 | Si2S4 | 24.246 | 30 | −53.17896 | 0.072 | 0.0045 |
| VASP | r2scan+rvv10 (spin) | 500 | Si4Cu10S14 | 17.481 | 6 | −265.29824 |  | 0.1703 |
| VASP | r2scan+rvv10 | 600 | Si4Cu10S14 | 17.214 | 11 | −265.29843 | 0.005 | 0.0203 |
| VASP | r2scan+rvv10 (spin) | 500 | Si4Cu10S14 | 17.214 | 18 | −265.31546 |  | 0.0292 |
| VASP | r2scan+rvv10 | 500 | Si4Cu10S14 | 17.214 | 18 | −265.31547 |  | 0.0284 |
| VASP | r2scan+rvv10 | 600 | Si4Cu10S14 | 17.214 | 36 | −265.28272 | 0.033 | 0.0246 |
| VASP | r2scan+rvv10 (spin) | 500 | Zn4O8 | 9.665 | 8 | −91.44643 |  | 0.0824 |
| VASP | r2scan+rvv10 | 600 | Zn4O8 | 9.568 | 6 | −91.43983 | 0.097 | 0.0053 |
| VASP | r2scan+rvv10 | 600 | Zn4O8 | 9.568 | 22 | −91.43944 | 0.232 | 0.0064 |
| VASP | r2scan+rvv10 (spin) | 500 | Zn2O2 | 11.788 | 21 | −35.15906 |  | 0.0176 |
| VASP | r2scan+rvv10 | 600 | Zn2O2 | 11.757 | 10 | −35.15202 | −0.087 | 0.0009 |
| VASP | r2scan+rvv10 | 600 | Zn2O2 | 11.757 | 48 | −35.15797 | −0.015 | 0.0007 |
| VASP | r2scan+rvv10 (spin) | 500 | Zn1O1 | 11.784 | 16 | −17.56121 |  | 0.0000 |
| VASP | r2scan+rvv10 | 600 | Zn1O1 | 11.739 | 10 | −17.55696 | −0.079 | 0.0000 |
| VASP | r2scan+rvv10 | 600 | Zn1O1 | 11.739 | 35 | −17.56191 | −0.013 | 0.0000 |
| VASP | r2scan+rvv10 (spin) | 500 | Zn4O4 | 12.324 | 12 | −70.00801 |  | 0.0196 |
| VASP | r2scan+rvv10 | 600 | Zn4O4 | 12.273 | 9 | −70.00245 | −0.028 | 0.0012 |
| VASP | r2scan+rvv10 | 600 | Zn4O4 | 12.273 | 33 | −70.00913 | −0.008 | 0.0010 |
| VASP | r2scan+rvv10 (spin) | 500 | Si3O6 | 12.652 | 13 | −88.07432 |  | 0.0494 |
| VASP | r2scan+rvv10 | 600 | Si3O6 | 12.206 | 7 | −88.09408 | −0.076 | 0.0245 |
| VASP | r2scan+rvv10 | 600 | Si3O6 | 12.206 | 27 | −88.09413 | −0.070 | 0.0245 |
| VASP | r2scan+rvv10 (spin) | 500 | Zn2Si1S4 | 20.643 | 8 | −63.15894 |  | 0.0349 |
| VASP | r2scan+rvv10 | 600 | Zn2Si1S4 | 20.302 | 6 | −63.16718 | 0.006 | 0.0040 |
| VASP | r2scan+rvv10 | 600 | Zn2Si1S4 | 20.302 | 20 | −63.16819 | 0.102 | 0.0114 |
| VASP | r2scan+rvv10 (spin) | 500 | Zn2Si2Cu4S8 | 17.988 | 10 | −150.13054 |  | 0.0646 |
| VASP | r2scan+rvv10 | 600 | Zn2Si2Cu4S8 | 17.734 | 6 | −150.14110 | −0.111 | 0.0066 |
| VASP | r2scan+rvv10 | 600 | Zn2Si2Cu4S8 | 17.734 | 26 | −150.15554 | −0.071 | 0.0155 |
